# A search for the whole electrode reaction for F2-1: Cs16ScGaFeCoH28

Its self-consistent runs, the preliminary ones and those for corrections included. Energies and band edges depend on the cutoff and k-points, and different programs and functionals share no zero
| Program | Functional | Cutoff (eV) | Cell | Å³/atom | k-points | Energy (eV) | Pressure (GPa) | Largest force (eV/Å) |
| --- | --- | --- | --- | --- | --- | --- | --- | --- |
| VASP | r2scan+rvv10 (spin) | 500 | Cs1H1 | 27.837 | 10 | −30.25077 |  | 0.0000 |
| VASP | r2scan+rvv10 | 600 | Cs1H1 | 26.708 | 8 | −30.25520 | 0.023 | 0.0000 |
| VASP | r2scan+rvv10 | 600 | Cs1H1 | 26.708 | 28 | −30.25597 | −0.017 | 0.0000 |
| VASP | r2scan+rvv10 (spin) | 500 | Sc6H18 | 7.452 | 7 | −157.78281 |  | 0.0517 |
| VASP | r2scan+rvv10 | 600 | Sc6H18 | 7.340 | 7 | −157.91854 | −0.008 | 0.0097 |
| VASP | r2scan+rvv10 | 600 | Sc6H18 | 7.340 | 24 | −157.90860 | −0.092 | 0.0349 |
| VASP | r2scan+rvv10 | 600 | Sc6H18 | 7.340 | 42 | −157.91564 | −0.067 | 0.0222 |
| VASP | r2scan+rvv10 (spin) | 500 | Cs3H6Co1 | 17.860 | 4 | −116.06579 |  | 0.0481 |
| VASP | r2scan+rvv10 | 600 | Cs3H6Co1 | 17.302 | 3 | −116.12066 | 0.007 | 0.0007 |
| VASP | r2scan+rvv10 | 600 | Cs3H6Co1 | 17.302 | 10 | −116.14086 | −0.168 | 0.0042 |
| VASP | r2scan+rvv10 (spin) | 500 | Cs2Fe1H8 | 17.312 | 10 | −96.72563 |  | 0.1923 |
| VASP | r2scan+rvv10 | 600 | Cs2Fe1H8 | 16.488 | 8 | −96.87480 | 0.068 | 0.0245 |
| VASP | r2scan+rvv10 | 600 | Cs2Fe1H8 | 16.488 | 39 | −96.87486 | −0.124 | 0.0248 |
| VASP | r2scan+rvv10 (spin) | 500 | Cs4Ga4H16 | 19.266 | 6 | −210.14110 |  | 0.0741 |
| VASP | r2scan+rvv10 | 600 | Cs4Ga4H16 | 18.504 | 5 | −210.23060 | 0.001 | 0.0145 |
| VASP | r2scan+rvv10 | 600 | Cs4Ga4H16 | 18.504 | 16 | −210.24044 | −0.076 | 0.0135 |
| VASP | r2scan+rvv10 (spin) | 500 | Cs1H1 | 32.500 | 8 | −30.24009 |  | 0.0000 |
| VASP | r2scan+rvv10 | 600 | Cs1H1 | 31.074 | 8 | −30.24491 | 0.018 | 0.0000 |
| VASP | r2scan+rvv10 | 600 | Cs1H1 | 31.074 | 20 | −30.24570 | 0.002 | 0.0000 |
| VASP | r2scan+rvv10 (spin) | 500 | Fe1Co1 | 11.441 | 19 | −29.52657 |  | 0.0000 |
| VASP | r2scan+rvv10 (spin) | 600 | Fe1Co1 | 11.267 | 40 | −29.61465 | 0.465 | 0.0000 |
| VASP | r2scan+rvv10 | 500 | Fe1Co1 | 11.267 | 85 | −27.00465 |  | 0.0000 |
| VASP | r2scan+rvv10 (spin) | 500 | Fe1Co1 | 11.267 | 85 | −29.52119 |  | 0.0000 |
| VASP | r2scan+rvv10 (spin) | 500 | Fe2Co2 | 11.267 | 45 | −57.33778 |  | 0.0000 |
| VASP | r2scan+rvv10 (spin) | 500 | Fe2Co2 | 11.267 | 189 | −57.02414 |  | 0.0000 |
| VASP | r2scan+rvv10 (spin) | 500 | Fe2Co2 | 11.267 | 115 | −57.51061 |  | 1.0443 |
| VASP | r2scan+rvv10 (spin) | 500 | Fe4Co4 | 11.267 | 65 | −114.41456 |  | 0.0000 |
| VASP | r2scan+rvv10 (spin) | 500 | Fe4Co4 | 11.267 | 65 | −118.08455 |  | 0.0000 |
| VASP | r2scan+rvv10 (spin) | 600 | Fe1Co1 | 11.267 | 168 | −29.61824 | 0.416 | 0.0000 |
| VASP | r2scan+rvv10 (spin) | 500 | Li4Ga2 | 15.294 | 16 | −40.03833 |  | 0.0883 |
| VASP | r2scan+rvv10 | 600 | Li4Ga2 | 15.144 | 24 | −40.16641 | 0.007 | 0.0236 |
| VASP | r2scan+rvv10 | 600 | Li4Ga2 | 15.144 | 92 | −40.10971 | 0.037 | 0.0503 |
| VASP | r2scan+rvv10 (spin) | 500 | Li1H1 | 8.104 | 20 | −8.42751 |  | 0.0000 |
| VASP | r2scan+rvv10 | 600 | Li1H1 | 8.014 | 16 | −8.43561 | 0.008 | 0.0000 |
| VASP | r2scan+rvv10 | 600 | Li1H1 | 8.014 | 56 | −8.43626 | −0.307 | 0.0000 |
| VASP | r2scan+rvv10 (spin) | 500 | Sc2H2Ga1 | 12.940 | 12 | −48.69996 |  | 0.3176 |
| VASP | r2scan+rvv10 | 600 | Sc2H2Ga1 | 12.732 | 20 | −48.74767 | 0.119 | 0.0067 |
| VASP | r2scan+rvv10 (spin) | 500 | Sc2H2Ga1 | 12.732 | 48 | −48.73261 |  | 0.0275 |
| VASP | r2scan+rvv10 | 500 | Sc2H2Ga1 | 12.732 | 48 | −48.73261 |  | 0.0292 |
| VASP | r2scan+rvv10 | 600 | Sc2H2Ga1 | 12.732 | 87 | −48.76843 | 0.078 | 0.0386 |
| VASP | r2scan+rvv10 (spin) | 500 | Cs1 | 122.477 | 7 | −26.31338 |  | 0.0000 |
| VASP | r2scan+rvv10 | 600 | Cs1 | 118.096 | 16 | −26.23543 | −0.000 | 0.0000 |
| VASP | r2scan+rvv10 | 600 | Cs1 | 118.096 | 47 | −26.24670 | −0.007 | 0.0000 |
